# Inelastic neutron scattering: Ti6Sn2PbBr36, polymorph S293

The nominal charges in Ti6Sn2PbBr36 are Ti +4, Sn +4, Pb +4 and Br -1.

Inelastic neutron scattering of polymorph S293: peaks of a powder's coherent one-phonon spectrum at 20 K, from the learned potential's phonons, averaged over Q from 2 to 10 1/Å
A peak is a bin, 0.66 meV wide, that stands over three combined standard errors above the dip between it and any higher one. The search starts after the first bin that lies wholly above 0.1 THz, and at most the ten highest are listed.
| Energy (meV) | THz | S (fm² per meV and atom) | Standard error of S over ten batches of directions |
| --- | --- | --- | --- |
| 4.3 | 1.04 | 1.1168 | ±0.0071 |
| 9.6 | 2.32 | 0.3010 | ±0.0043 |
| 11.6 | 2.80 | 0.3765 | ±0.0034 |
| 24.1 | 5.84 | 0.0131 | ±0.0003 |
| 27.4 | 6.64 | 0.0309 | ±0.0003 |
| 29.4 | 7.11 | 0.1120 | ±0.0009 |
| 34.7 | 8.39 | 0.0356 | ±0.0006 |
| 47.9 | 11.59 | 0.0251 | ±0.0003 |

Limits and warnings
The bars cover the sampling alone. Incoherent scattering, absorption, scattering by several phonons and the modes' widths are left out, as is which Q and E an instrument can reach.
In S293 41% of the rms force at 300 K isn't harmonic, so its values at that temperature and above are rough.
No separate long-range electric term is added to the phonons, so the splitting of longitudinal from transverse optical modes is missing at Γ and rough near it.

Wall time and hardware
The phonons, the pair distributions and the neutron spectra together, in the learned potential, for S293 (45 atoms in the cell): 36 s on one H100 and 20 CPU cores, both shared with up to five other calculations.
